# More states and competing phases in DFT: Tl2GaRhF6

DFT here is VASP in r²SCAN+rVV10.

S1538, as DFT relaxed it:
P-1; a 4.896, b 6.338, c 9.687, α 76.0, β 89.3, γ 84.0
Tl 2i 0.269 0.789 0.641
Tl 2i 0.831 0.325 0.736
Ga 2i 0.659 0.835 0.923
Rh 2i 0.253 0.445 0.545
F 2i 0.543 0.988 0.242
F 2i 0.327 0.873 0.032
F 2i 0.746 0.845 0.516
F 2i 0.156 0.321 0.916
F 2i 0.592 0.596 0.855
F 2i 0.964 0.907 0.809
Tl has 5 F at 2.29–2.80 Å; Ga has 6 F at 1.82–2.01 Å; Rh has 1 F at 2.07 Å; Rh–Rh contacts of 2.60–2.67 Å; Tl–Rh contacts of 2.57 Å.

The relaxation of S1538 on the coarser k-mesh, printed by the script:
step   energy/eV  volume/Å³  force/(eV/Å)  pressure/GPa  cycles
   1  -352.75631    291.484        0.2685         1.597      19
   2  -352.74308    285.684        0.2778         2.562      13
   3  -352.80718    290.569        0.2012        -0.028      19
   4  -352.81243    290.941        0.1128        -0.317      16
   5  -352.82072    290.294         0.036         0.095      13
   6  -352.82032    290.196        0.0581         0.029      12
   7  -352.82178    290.444        0.0134        -0.016      14
   8  -352.82675    290.444        0.0902        -0.037      16
   9  -352.81098    284.651        0.1345         0.851      13
  10  -352.82831     290.03        0.0341         -0.09      17
  11  -352.82898    289.486        0.0127         0.081      12
  12  -352.82903    289.962        0.0113         -0.05      17

VASP's OSZICAR for S1538, on the final 5×4×3 k-mesh:
       N       E                     dE             d eps       ncg     rms          rms(c)
DAV:   1    -0.352855488301E+03   -0.35286E+03   -0.39533E+00 10664   0.173E+01    0.208E+00
DAV:   2    -0.352825444232E+03    0.30044E-01   -0.53052E-01 12228   0.688E+00    0.161E+00
DAV:   3    -0.352829588422E+03   -0.41442E-02   -0.10907E-01 14684   0.205E+00    0.151E+00
DAV:   4    -0.352831302911E+03   -0.17145E-02   -0.18783E-02 14364   0.909E-01    0.137E+00
DAV:   5    -0.352830415394E+03    0.88752E-03   -0.11635E-02 14428   0.740E-01    0.323E-01
DAV:   6    -0.352829485663E+03    0.92973E-03   -0.54232E-03 14468   0.687E-01    0.154E-01
DAV:   7    -0.352829584134E+03   -0.98471E-04   -0.14102E-03 14716   0.200E-01    0.232E-01
DAV:   8    -0.352829659321E+03   -0.75187E-04   -0.28485E-04 12948   0.768E-02    0.318E-01
DAV:   9    -0.352829794868E+03   -0.13555E-03   -0.68682E-05 10956   0.562E-02    0.426E-01
DAV:  10    -0.352829707894E+03    0.86975E-04   -0.68885E-05 11260   0.837E-02    0.358E-01
DAV:  11    -0.352829575352E+03    0.13254E-03   -0.32605E-05  9292   0.624E-02    0.291E-01
DAV:  12    -0.352829499995E+03    0.75358E-04   -0.13651E-05  7740   0.232E-02    0.247E-01
DAV:  13    -0.352829433441E+03    0.66553E-04   -0.74436E-06  7340   0.183E-02    0.205E-01
DAV:  14    -0.352829285235E+03    0.14821E-03   -0.16350E-05  7524   0.215E-02    0.117E-01
DAV:  15    -0.352829214577E+03    0.70658E-04   -0.64039E-06  6996   0.182E-02    0.705E-02
DAV:  16    -0.352829168010E+03    0.46567E-04   -0.50966E-06  6388   0.143E-02    0.405E-02
DAV:  17    -0.352829157088E+03    0.10921E-04   -0.30421E-06  6060   0.151E-02    0.335E-02
DAV:  18    -0.352829139924E+03    0.17165E-04   -0.27775E-06  6076   0.110E-02    0.228E-02
DAV:  19    -0.352829125421E+03    0.14503E-04   -0.25530E-06  6036   0.132E-02    0.133E-02
DAV:  20    -0.352829116544E+03    0.88772E-05   -0.23936E-06  6076   0.979E-03    0.866E-03
DAV:  21    -0.352829103211E+03    0.13333E-04   -0.22933E-06  6076   0.117E-02    0.405E-04
DAV:  22    -0.352829101897E+03    0.13137E-05   -0.21174E-06  6044   0.907E-03
   1 F= -.35282910E+03 E0= -.35282910E+03  d E =-.899157E-19

S213, as DFT relaxed it:
P21/c; a 10.936, b 5.181, c 5.347, α 90.0, β 98.1, γ 90.0
Tl 4e 0.279 0.545 0.097
Ga 2a 0.000 0.000 0.000
Rh 2b 0.500 0.000 0.000
F 4e 0.559 0.666 0.191
F 4e 0.969 0.197 0.692
F 4e 0.834 0.923 0.966
Tl has 8 F at 2.72–3.15 Å; Ga has 6 F at 1.84–1.93 Å; Rh has 4 F at 2.05–2.06 Å.

The relaxation of S213 on the coarser k-mesh, printed by the script:
step   energy/eV  volume/Å³  force/(eV/Å)  pressure/GPa  cycles
   1   -353.4828    301.052        0.3218         0.806      15
   2  -353.47581    295.069        0.3144         1.766      12
   3  -353.50519    300.229        0.0815        -0.333      14
   4  -353.51126    300.125        0.0267         0.008      14
   5  -353.51314    299.902        0.0085         0.046      16

VASP's OSZICAR for S213, on the final 5×5×2 k-mesh:
       N       E                     dE             d eps       ncg     rms          rms(c)
DAV:   1    -0.353656548934E+03   -0.35366E+03   -0.39868E+00  6360   0.172E+01    0.323E+00
DAV:   2    -0.353524589621E+03    0.13196E+00   -0.12539E+00  6768   0.113E+01    0.235E+00
DAV:   3    -0.353513979925E+03    0.10610E-01   -0.19393E-01  8512   0.321E+00    0.171E+00
DAV:   4    -0.353515615979E+03   -0.16361E-02   -0.26164E-02  9000   0.910E-01    0.158E+00
DAV:   5    -0.353516431216E+03   -0.81524E-03   -0.10104E-02  8432   0.615E-01    0.745E-01
DAV:   6    -0.353514500711E+03    0.19305E-02   -0.55117E-03  8736   0.512E-01    0.110E-01
DAV:   7    -0.353514707492E+03   -0.20678E-03   -0.14390E-03  8416   0.183E-01    0.101E-01
DAV:   8    -0.353514618634E+03    0.88858E-04   -0.42260E-04  7752   0.896E-02    0.987E-02
DAV:   9    -0.353514512099E+03    0.10653E-03   -0.75715E-05  6496   0.432E-02    0.393E-02
DAV:  10    -0.353514476484E+03    0.35615E-04   -0.39390E-05  6184   0.368E-02    0.376E-02
DAV:  11    -0.353514458588E+03    0.17896E-04   -0.80899E-06  4512   0.175E-02    0.274E-02
DAV:  12    -0.353514439202E+03    0.19387E-04   -0.30659E-06  3944   0.158E-02    0.105E-02
DAV:  13    -0.353514432792E+03    0.64097E-05   -0.18723E-06  3936   0.982E-03    0.570E-03
DAV:  14    -0.353514423582E+03    0.92100E-05   -0.13368E-06  3904   0.874E-03    0.113E-03
DAV:  15    -0.353514427022E+03   -0.34397E-05   -0.94334E-07  3824   0.734E-03
   1 F= -.35351443E+03 E0= -.35351443E+03  d E =-.106662E-53

S13, as DFT relaxed it:
P1; a 7.716, b 9.014, c 9.326, α 85.1, β 78.1, γ 86.9
Tl 0.251 0.606 0.031
Tl 0.468 0.015 0.026
Tl 0.768 0.351 0.079
Tl 0.690 0.743 0.267
Tl 0.535 0.412 0.420
Tl 0.954 0.991 0.532
Tl 0.243 0.280 0.799
Tl 0.169 0.690 0.689
Ga 0.972 0.990 0.022
Ga 0.720 0.530 0.738
Ga 0.460 0.011 0.533
Ga 0.063 0.441 0.405
Rh 0.249 0.140 0.232
Rh 0.668 0.871 0.825
Rh 0.755 0.138 0.731
Rh 0.179 0.872 0.324
F 0.430 0.142 0.364
F 0.482 0.880 0.699
F 0.270 0.411 0.249
F 0.849 0.433 0.565
F 0.561 0.172 0.608
F 0.866 0.836 0.945
F 0.625 0.348 0.838
F 0.386 0.765 0.165
F 0.192 0.931 0.925
F 0.752 0.045 0.129
F 0.921 0.484 0.826
F 0.601 0.634 0.903
F 0.937 0.134 0.864
F 0.006 0.858 0.189
F 0.521 0.552 0.652
F 0.112 0.641 0.417
F 0.066 0.156 0.099
F 0.367 0.852 0.451
F 0.024 0.239 0.392
F 0.819 0.712 0.655
F 0.681 0.954 0.432
F 0.238 0.072 0.630
F 0.205 0.400 0.548
F 0.928 0.500 0.264
Tl has 3 to 8 F at 2.39–3.26 Å; Ga has 6 F at 1.82–1.99 Å; Rh has 3 or 4 F at 2.03–2.32 Å; Rh–Rh contacts of 2.54–2.56 Å; Tl–Rh contacts of 2.56–2.59 Å.

The relaxation of S13 on the coarser k-mesh, printed by the script:
step   energy/eV  volume/Å³  force/(eV/Å)  pressure/GPa  cycles
   1  -707.63009    637.564        0.2923         0.711      17
   2  -707.62216    624.885        0.3051         1.542      16
   3  -707.68863    632.213        0.0548        -0.031      15
   4  -707.69067    631.867        0.0348         0.025      16

VASP's OSZICAR for S13, on the final 3×3×3 k-mesh:
       N       E                     dE             d eps       ncg     rms          rms(c)
DAV:   1    -0.707897687771E+03   -0.70790E+03   -0.77275E+00  9288   0.185E+01    0.440E+00
DAV:   2    -0.707799489372E+03    0.98198E-01   -0.20342E+00  9808   0.124E+01    0.397E+00
DAV:   3    -0.707699363996E+03    0.10013E+00   -0.52274E-01 12008   0.491E+00    0.254E+00
DAV:   4    -0.707696865616E+03    0.24984E-02   -0.12061E-01 13096   0.176E+00    0.235E+00
DAV:   5    -0.707696865028E+03    0.58769E-06   -0.28765E-02 13176   0.825E-01    0.223E+00
DAV:   6    -0.707696942832E+03   -0.77804E-04   -0.13116E-02 13656   0.587E-01    0.168E+00
DAV:   7    -0.707690980634E+03    0.59622E-02   -0.16159E-02 12992   0.784E-01    0.432E-01
DAV:   8    -0.707692395287E+03   -0.14147E-02   -0.57563E-03 12000   0.464E-01    0.151E-01
DAV:   9    -0.707692486579E+03   -0.91292E-04   -0.99328E-04 13016   0.136E-01    0.201E-01
DAV:  10    -0.707692346184E+03    0.14040E-03   -0.32140E-04 10576   0.706E-02    0.146E-01
DAV:  11    -0.707691918862E+03    0.42732E-03   -0.18154E-04  9664   0.635E-02    0.387E-02
DAV:  12    -0.707691987412E+03   -0.68550E-04   -0.51222E-05  6968   0.454E-02    0.191E-02
DAV:  13    -0.707691972008E+03    0.15404E-04   -0.17487E-05  6320   0.249E-02    0.186E-02
DAV:  14    -0.707691993524E+03   -0.21516E-04   -0.76937E-06  5688   0.171E-02    0.106E-02
DAV:  15    -0.707692005848E+03   -0.12324E-04   -0.43132E-06  5616   0.142E-02    0.466E-03
DAV:  16    -0.707692008859E+03   -0.30107E-05   -0.29271E-06  5424   0.118E-02
   1 F= -.70769201E+03 E0= -.70769201E+03  d E =-.675607-112

S14, as DFT relaxed it:
Pm; a 5.705, b 12.906, c 8.511, α 90.0, β 94.3, γ 90.0
Tl 2c 0.652 0.671 0.152
Tl 2c 0.236 0.844 0.951
Tl 2c 0.785 0.702 0.766
Tl 1a 0.633 0.000 0.491
Tl 1b 0.648 0.500 0.530
Ga 2c 0.271 0.247 0.502
Ga 1b 0.166 0.500 0.041
Ga 1a 0.713 0.000 0.978
Rh 1a 0.238 0.000 0.331
Rh 1a 0.062 0.000 0.591
Rh 1b 0.272 0.500 0.679
Rh 1b 0.051 0.500 0.412
F 2c 0.241 0.840 0.322
F 2c 0.041 0.162 0.594
F 1b 0.890 0.500 0.161
F 1b 0.443 0.500 0.930
F 1b 0.358 0.500 0.240
F 1b 0.979 0.500 0.841
F 2c 0.496 0.169 0.619
F 2c 0.042 0.661 0.406
F 2c 0.150 0.356 0.044
F 2c 0.519 0.322 0.428
F 1a 0.455 0.000 0.111
F 1a 0.964 0.000 0.840
F 2c 0.266 0.340 0.685
F 1a 0.933 0.000 0.155
F 1a 0.481 0.000 0.808
F 2c 0.723 0.853 0.975
Tl has 3 to 8 F at 2.52–3.16 Å; Ga has 6 F at 1.86–1.96 Å; Rh has 3 or 4 F at 2.06–2.37 Å; Tl–Rh contacts of 2.53–2.57 Å; Rh–Rh contacts of 2.50–2.51 Å.

The relaxation of S14 on the coarser k-mesh, printed by the script:
step   energy/eV  volume/Å³  force/(eV/Å)  pressure/GPa  cycles
   1  -707.74941    627.074        0.2785         0.743      15
   2  -707.72101    614.608        0.2925         1.818      13
   3  -707.80188    625.113        0.0636        -0.015      16
   4  -707.80241    624.176        0.0413         0.035      13
   5  -707.80639    624.868        0.0218         0.053      14

VASP's OSZICAR for S14, on the final 4×3×2 k-mesh:
       N       E                     dE             d eps       ncg     rms          rms(c)
DAV:   1    -0.708065292781E+03   -0.70807E+03   -0.78924E+00  9892   0.198E+01    0.488E+00
DAV:   2    -0.708027303426E+03    0.37989E-01   -0.26800E+00  9904   0.137E+01    0.499E+00
DAV:   3    -0.707839563749E+03    0.18774E+00   -0.81816E-01 11368   0.582E+00    0.277E+00
DAV:   4    -0.707822908894E+03    0.16655E-01   -0.14590E-01 13016   0.205E+00    0.233E+00
DAV:   5    -0.707824815425E+03   -0.19065E-02   -0.31755E-02 13660   0.715E-01    0.214E+00
DAV:   6    -0.707830843883E+03   -0.60285E-02   -0.28811E-02 13120   0.117E+00    0.146E+00
DAV:   7    -0.707823566035E+03    0.72778E-02   -0.45471E-02 12334   0.152E+00    0.698E-01
DAV:   8    -0.707817931277E+03    0.56348E-02   -0.13520E-02 12232   0.802E-01    0.255E-01
DAV:   9    -0.707818559447E+03   -0.62817E-03   -0.35640E-03 12814   0.197E-01    0.177E-01
DAV:  10    -0.707818473877E+03    0.85569E-04   -0.85593E-04 11760   0.104E-01    0.127E-01
DAV:  11    -0.707818241674E+03    0.23220E-03   -0.29826E-04 10056   0.681E-02    0.404E-02
DAV:  12    -0.707818242969E+03   -0.12949E-05   -0.98976E-05  8328   0.433E-02
   1 F= -.70781824E+03 E0= -.70781824E+03  d E =-.145833-114
